# A search for the voltage window for S1: Ba5Eu2Se4O16

Its self-consistent runs, the preliminary ones and those for corrections included. Energies and band edges depend on the cutoff and k-points, and different programs and functionals share no zero
| Program | Functional | Cutoff (eV) | Cell | Å³/atom | k-points | Energy (eV) | Pressure (GPa) | Largest force (eV/Å) |
| --- | --- | --- | --- | --- | --- | --- | --- | --- |
| VASP | r2scan+rvv10 (spin) | 500 | Ba2Eu4O8 | 16.607 | 11 | −300.25066 |  | 0.0608 |
| VASP | r2scan+rvv10 (spin) | 600 | Ba2Eu4O8 | 16.447 | 14 | −300.28848 | 0.026 | 0.0097 |
| VASP | r2scan+rvv10 (spin) | 500 | Ba2Eu4O8 | 16.447 | 23 | −300.20024 |  | 0.0220 |
| VASP | r2scan+rvv10 (spin) | 500 | Ba2Eu4O8 | 16.447 | 23 | −300.26245 |  | 0.0111 |
| VASP | r2scan+rvv10 (spin) | 500 | Ba2Eu4O8 | 16.447 | 23 | −300.26188 |  | 0.0174 |
| VASP | r2scan+rvv10 (spin) | 500 | Ba4Eu8O16 | 16.447 | 21 | −600.43251 |  | 0.0296 |
| VASP | r2scan+rvv10 (spin) | 500 | Ba2Eu4O8 | 16.447 | 28 | −300.26247 |  | 0.0108 |
| VASP | r2scan+rvv10 (spin) | 600 | Ba2Eu4O8 | 16.447 | 50 | −300.28732 | 0.038 | 0.0187 |
| VASP | r2scan+rvv10 (spin) | 500 | Ba2Se2O6 | 17.486 | 12 | −138.80840 |  | 0.0664 |
| VASP | r2scan+rvv10 | 600 | Ba2Se2O6 | 17.115 | 11 | −138.82769 | 0.032 | 0.0085 |
| VASP | r2scan+rvv10 | 600 | Ba2Se2O6 | 17.115 | 42 | −138.82789 | 0.005 | 0.0079 |
| VASP | r2scan+rvv10 (spin) | 500 | Ba1Se1 | 36.534 | 8 | −46.29501 |  | 0.0000 |
| VASP | r2scan+rvv10 | 600 | Ba1Se1 | 36.180 | 8 | −46.29848 | −0.009 | 0.0000 |
| VASP | r2scan+rvv10 | 600 | Ba1Se1 | 36.180 | 20 | −46.30319 | −0.024 | 0.0000 |
| VASP | r2scan+rvv10 (spin) | 500 | Eu16O24 | 16.040 | 3 | −890.37423 |  | 0.0355 |
| VASP | r2scan+rvv10 (spin) | 600 | Eu16O24 | 15.909 | 4 | −890.46411 | 0.055 | 0.0063 |
| VASP | r2scan+rvv10 (spin) | 500 | Eu16O24 | 15.909 | 4 | −890.25140 |  | 0.0352 |
| VASP | r2scan+rvv10 (spin) | 500 | Eu16O24 | 15.909 | 4 | −890.38738 |  | 0.0070 |
| VASP | r2scan+rvv10 (spin) | 500 | Eu16O24 | 15.909 | 8 | −890.13632 |  | 0.0267 |
| VASP | r2scan+rvv10 (spin) | 600 | Eu16O24 | 15.909 | 11 | −890.46225 | 0.140 | 0.0058 |
| VASP | r2scan+rvv10 (spin) | 500 | Li4O8Eu4 | 11.666 | 12 | −262.47462 |  | 0.0624 |
| VASP | r2scan+rvv10 (spin) | 600 | Li4O8Eu4 | 11.461 | 12 | −262.55827 | −0.144 | 0.0148 |
| VASP | r2scan+rvv10 (spin) | 600 | Li4O8Eu4 | 11.450 | 17 | −262.55872 | −0.079 | 0.0163 |
| VASP | r2scan+rvv10 (spin) | 500 | Li4O8Eu4 | 11.450 | 26 | −262.44488 |  | 0.0496 |
| VASP | r2scan+rvv10 (spin) | 500 | Li4O8Eu4 | 11.450 | 26 | −262.52374 |  | 0.0210 |
| VASP | r2scan+rvv10 (spin) | 500 | Li4O8Eu4 | 11.450 | 26 | −262.44342 |  | 0.0550 |
| VASP | r2scan+rvv10 (spin) | 500 | Li8O16Eu8 | 11.450 | 20 | −525.00149 |  | 0.0237 |
| VASP | r2scan+rvv10 (spin) | 500 | Li4O8Eu4 | 11.450 | 35 | −262.52535 |  | 0.0208 |
| VASP | r2scan+rvv10 (spin) | 600 | Li4O8Eu4 | 11.450 | 87 | −262.55918 | −0.007 | 0.0165 |
| VASP | r2scan+rvv10 (spin) | 500 | Ba2Li2Eu2O6 | 15.195 | 11 | −209.04733 |  | 0.0331 |
| VASP | r2scan+rvv10 (spin) | 600 | Ba2Li2Eu2O6 | 15.037 | 11 | −209.07755 | 0.020 | 0.0160 |
| VASP | r2scan+rvv10 (spin) | 600 | Ba2Li2Eu2O6 | 15.037 | 44 | −209.07729 | 0.012 | 0.0152 |
| VASP | r2scan+rvv10 (spin) | 500 | Ba2Li2Eu2O6 | 15.037 | 20 | −209.05701 |  | 0.0275 |
| VASP | r2scan+rvv10 (spin) | 500 | Ba2Li2Eu2O6 | 15.037 | 20 | −209.06277 |  | 0.0102 |
| VASP | r2scan+rvv10 (spin) | 500 | Ba4Li4Eu4O12 | 15.037 | 17 | −418.10272 |  | 0.0090 |
| VASP | r2scan+rvv10 (spin) | 500 | Ba2Li2Eu2O6 | 15.037 | 26 | −209.06339 |  | 0.0105 |
| VASP | r2scan+rvv10 (spin) | 600 | Ba2Li2Eu2O6 | 15.037 | 28 | −209.07733 | 0.004 | 0.0157 |
| VASP | r2scan+rvv10 (spin) | 500 | Li16O8 | 7.962 | 12 | −159.20865 |  | 0.0279 |
| VASP | r2scan+rvv10 | 600 | Li16O8 | 7.965 | 8 | −159.26018 | −0.021 | 0.0316 |
| VASP | r2scan+rvv10 | 600 | Li16O8 | 7.965 | 27 | −159.26097 | −0.023 | 0.0314 |

Further known sources of error: forms, sites, paths or phases that the search missed.
